# A molecule's splitting by DFT for F1: Si3SnHgSe9

Its self-consistent runs, the preliminary ones and those for corrections included. Energies and band edges depend on the cutoff and k-points, and different programs and functionals share no zero. A gap that is reported also takes in k-points off these meshes
| Program | Functional | Cutoff (eV) | Cell | Å³/atom | k-points | Energy (eV) | Band edges on its mesh (eV) | Pressure (GPa) | Largest force (eV/Å) |
| --- | --- | --- | --- | --- | --- | --- | --- | --- | --- |
| Our DFT code | r2scan | 500 | Hg2Sn2Si6Se18 | 28.155 | 10 | −142185.88047 | 5.3323 6.8826 | 0.603 | 0.0371 |
| Our DFT code | r2scan | 500 | Hg2Sn2Si6Se18 | 29.849 | 10 | −142185.97875 | 4.6350 6.2502 | 0.001 | 0.0027 |
| Our DFT code | r2scan | 500 | Hg2Sn2Si6Se18 | 29.849 | 31 | −142185.98242 | 4.6576 6.2500 | −0.001 | 0.0035 |
| Our DFT code | r2scan | 500 | Se36Si12Hg4Sn4 | 58.347 | 2 | −284370.80400 | −0.6115 1.0675 | −0.010 | 0.2162 |
| Our DFT code | r2scan | 500 | Se36Si12Hg4Sn4 | 58.347 | 2 | −284370.81438 | −0.6104 1.0646 | −0.008 | 0.2154 |
| Our DFT code | r2scan | 500 | O1H2 | 650.000 | 1 | −600.36901 | −7.5530 −0.3188 | −0.000 | 0.0027 |
| Our DFT code | r2scan | 500 | Se36Si12Hg4Sn4O1H2 | 55.380 | 2 | −284969.90341 | −0.4623 0.8936 | 0.029 | 0.8270 |
| Our DFT code | r2scan | 500 | Se36Si12Hg4Sn4O1H2 | 55.380 | 2 | −284969.76097 | −0.4582 0.9475 | 0.083 | 0.7353 |
| Our DFT code | r2scan | 500 | Se36Si12Hg4Sn4O1H2 | 55.380 | 2 | −284969.52121 | −0.2226 1.0431 | −0.065 | 1.4913 |
| Our DFT code | r2scan | 500 | Se36Si12Hg4Sn4O1H2 | 55.380 | 2 | −284969.88177 | −0.4764 0.8332 | −0.000 | 1.1920 |
| Our DFT code | r2scan | 500 | Se36Si12Hg4Sn4O1H2 | 55.380 | 2 | −284969.89717 | −0.4754 0.8174 | 0.018 | 0.8655 |
| Our DFT code | r2scan | 500 | Se36Si12Hg4Sn4O1H2 | 55.380 | 2 | −284969.90401 | −0.4869 0.8106 | 0.019 | 0.8327 |
| Our DFT code | r2scan | 500 | Se36Si12Hg4Sn4O1H2 | 55.380 | 2 | −284969.89988 | −0.4801 0.8450 | 0.019 | 0.8297 |
| Our DFT code | r2scan | 500 | Se36Si12Hg4Sn4O1H2 | 55.380 | 2 | −284969.90021 | −0.4799 0.8402 | 0.017 | 0.8358 |
| Our DFT code | r2scan | 500 | Se36Si12Hg4Sn4O1H2 | 55.380 | 2 | −284969.90086 | −0.4797 0.8412 | 0.017 | 0.8344 |
| Our DFT code | r2scan | 500 | Se36Si12Hg4Sn4O1H2 | 55.380 | 2 | −284969.90477 | −0.4692 0.8475 | 0.020 | 0.8675 |
| Our DFT code | r2scan | 500 | Se36Si12Hg4Sn4O1H2 | 55.380 | 2 | −284971.22771 | −0.6166 1.0544 | −0.014 | 0.2549 |
| Our DFT code | r2scan | 500 | Se36Si12Hg4Sn4O1H2 | 55.380 | 2 | −284971.24139 | −0.6249 1.0446 | −0.022 | 0.2188 |
| Our DFT code | r2scan | 500 | Se36Si12Hg4Sn4O1H2 | 55.380 | 2 | −284971.26069 | −0.6211 1.0489 | −0.027 | 0.2302 |
| Our DFT code | r2scan | 500 | Se36Si12Hg4Sn4O1H2 | 55.380 | 2 | −284971.28626 | −0.6118 1.0594 | −0.029 | 0.2173 |
| Our DFT code | r2scan | 500 | Se36Si12Hg4Sn4O1H2 | 55.380 | 2 | −284971.31858 | −0.5985 1.0736 | −0.031 | 0.2162 |
| Our DFT code | r2scan | 500 | Se36Si12Hg4Sn4O1H2 | 55.380 | 2 | −284971.35988 | −0.5787 1.0941 | −0.036 | 0.2161 |
| Our DFT code | r2scan | 500 | Se36Si12Hg4Sn4O1H2 | 55.380 | 2 | −284971.42392 | −0.5530 1.1212 | −0.045 | 0.2154 |
| Our DFT code | r2scan | 500 | Se36Si12Hg4Sn4O1H2 | 55.380 | 2 | −284971.46483 | −0.5457 1.1280 | −0.049 | 0.2153 |
| Our DFT code | r2scan | 500 | Se36Si12Hg4Sn4O1H2 | 55.380 | 2 | −284971.55854 | −0.5304 1.1469 | −0.042 | 0.2146 |
| Our DFT code | r2scan | 500 | Se36Si12Hg4Sn4O1H2 | 55.380 | 2 | −284971.55871 | −0.5280 1.1498 | −0.045 | 0.2145 |
| Our DFT code | r2scan | 500 | Se36Si12Hg4Sn4O1H2 | 55.380 | 2 | −284971.59487 | −0.5393 1.1409 | −0.029 | 0.2145 |
| Our DFT code | r2scan | 500 | Se36Si12Hg4Sn4O1H2 | 55.380 | 2 | −284971.61327 | −0.5487 1.1303 | −0.028 | 0.2146 |
| Our DFT code | r2scan | 500 | Se36Si12Hg4Sn4O1H2 | 55.380 | 2 | −284971.62942 | −0.5590 1.1194 | −0.021 | 0.2147 |
| Our DFT code | r2scan | 500 | Se36Si12Hg4Sn4O1H2 | 55.380 | 2 | −284971.63528 | −0.5665 1.1120 | −0.014 | 0.2154 |
| Our DFT code | r2scan | 500 | Se36Si12Hg4Sn4O1H2 | 55.380 | 2 | −284971.63531 | −0.5666 1.1116 | −0.013 | 0.2157 |
| Our DFT code | r2scan | 500 | Se36Si12Hg4Sn4O1H2 | 55.380 | 2 | −284971.62926 | −0.5328 1.1507 | −0.007 | 0.2138 |
| Our DFT code | r2scan | 500 | Se36Si12Hg4Sn4O1H2 | 55.380 | 2 | −284971.45855 | −0.4635 1.1918 | −0.010 | 0.2283 |
| Our DFT code | r2scan | 500 | Se36Si12Hg4Sn4O1H2 | 55.380 | 2 | −284971.31712 | −0.6931 0.9707 | −0.010 | 0.2163 |
| Our DFT code | r2scan | 500 | Se36Si12Hg4Sn4O1H2 | 55.380 | 2 | −284971.63758 | −0.5704 1.1086 | −0.009 | 0.2153 |
| Our DFT code | r2scan | 500 | Se36Si12Hg4Sn4O1H2 | 55.380 | 2 | −284971.63200 | −0.5252 1.1609 | 0.001 | 0.2136 |
| Our DFT code | r2scan | 500 | Se36Si12Hg4Sn4O1H2 | 55.380 | 2 | −284969.94825 | −0.4189 0.9549 | 0.041 | 0.8487 |
| Our DFT code | r2scan | 500 | Se36Si12Hg4Sn4O1H2 | 55.380 | 6 | −284969.99943 | −0.4742 0.8390 | 0.006 | 0.8377 |
| Our DFT code | r2scan | 500 | Se36Si12Hg4Sn4 | 58.347 | 6 | −284370.92174 | −0.6094 1.0634 | −0.020 | 0.2172 |
| Our DFT code | r2scan | 500 | Se36Si12Hg4Sn4 | 58.347 | 2 | −284370.81284 | −0.6121 1.0647 | −0.006 | 0.2143 |
| Our DFT code | r2scan | 500 | Se36Si12Hg4Sn4O1H2 | 55.380 | 6 | −284971.74761 | −0.5723 1.1074 | −0.021 | 0.2189 |
| Our DFT code | r2scan | 500 | Se36Si12Hg4Sn4O1H2 | 55.380 | 6 | −284970.04852 | −0.4056 0.9527 | 0.030 | 0.8532 |
